# A comparison of methods: Sc2Ti3Si3H30 (part 2 of 2)

The nominal charges in Sc2Ti3Si3H30 are Sc +3, Ti +4, Si +4 and H -1.

VASP's OUTCAR for polymorph F2, relaxed in r2SCAN+rVV10
  FREE ENERGIE OF THE ION-ELECTRON SYSTEM (eV)
  ---------------------------------------------------
  free  energy   TOTEN  =      -207.41568181 eV
  energy  without entropy=     -207.41562192  energy(sigma->0) =     -207.41565187
  in kB      -6.58506    -6.64355    -6.06131    -0.03711     0.01031     0.02387
  external pressure =       -6.43 kB  Pullay stress =        0.00 kB
 VOLUME and BASIS-vectors are now :
 -----------------------------------------------------------------------------
  energy-cutoff  :      600.00
  volume of cell :      380.45
      direct lattice vectors                 reciprocal lattice vectors
     4.475702416 -0.000377068 -0.001512637     0.223411124 -0.099836195 -0.026870590
     2.237034476  5.007646490 -0.006177158     0.000017626  0.199689662  0.002373980
     1.951252136 -0.201961990 16.973745297     0.000019916  0.000063775  0.058912986
  length of vectors
     4.475702688  5.484604341 17.086725928     0.246174379  0.199703774  0.058913024

VASP's OUTCAR for polymorph F1, relaxed in r2SCAN+D3(BJ)
  FREE ENERGIE OF THE ION-ELECTRON SYSTEM (eV)
  ---------------------------------------------------
  free  energy   TOTEN  =      -212.24301988 eV
  energy  without entropy=     -212.24166163  energy(sigma->0) =     -212.24234076
 Edisp (eV)   -2.05493
  in kB      -6.32000    -7.27859    -6.87245     0.16198    -0.08686     0.02330
  external pressure =       -6.82 kB  Pullay stress =        0.00 kB
 VOLUME and BASIS-vectors are now :
 -----------------------------------------------------------------------------
  energy-cutoff  :      600.00
  volume of cell :      373.10
      direct lattice vectors                 reciprocal lattice vectors
     4.443489226 -0.002199973 -0.001862049     0.224988157 -0.098697626 -0.027076557
     2.211886325  5.043638580 -0.005426417     0.000097926  0.198226061 -0.000514010
     2.021441918  0.042157971 16.643164491     0.000025204  0.000053588  0.060081530
  length of vectors
     4.443490160  5.507336987 16.765527996     0.247172070  0.198226752  0.060081560

VASP's OUTCAR for polymorph F1, relaxed in r2SCAN+D4
  FREE ENERGIE OF THE ION-ELECTRON SYSTEM (eV)
  ---------------------------------------------------
  free  energy   TOTEN  =      -211.64416934 eV
  energy  without entropy=     -211.64270363  energy(sigma->0) =     -211.64343649
  Edisp (eV):   -1.42780
  in kB      -5.85119    -6.50425    -6.38915     0.07945     0.03808     0.00988
  external pressure =       -6.25 kB  Pullay stress =        0.00 kB
 VOLUME and BASIS-vectors are now :
 -----------------------------------------------------------------------------
  energy-cutoff  :      600.00
  volume of cell :      384.32
      direct lattice vectors                 reciprocal lattice vectors
     4.452425092 -0.001459717 -0.000945796     0.224558680 -0.098626867 -0.026781973
     2.219011907  5.052726028 -0.001349982     0.000064865  0.197884466 -0.000052382
     2.038793752  0.003853078 17.080474850     0.000012440  0.000010179  0.058544895
  length of vectors
     4.452425432  5.518519365 17.201724214     0.246720761  0.197884484  0.058544897

VASP's OUTCAR for polymorph F1, relaxed in r2SCAN+rVV10
  FREE ENERGIE OF THE ION-ELECTRON SYSTEM (eV)
  ---------------------------------------------------
  free  energy   TOTEN  =      -207.57115088 eV
  energy  without entropy=     -207.56964258  energy(sigma->0) =     -207.57039673
  in kB      -6.40648    -7.03082    -6.65499     0.12150    -0.09124     0.00249
  external pressure =       -6.70 kB  Pullay stress =        0.00 kB
 VOLUME and BASIS-vectors are now :
 -----------------------------------------------------------------------------
  energy-cutoff  :      600.00
  volume of cell :      376.77
      direct lattice vectors                 reciprocal lattice vectors
     4.458185810 -0.001259243 -0.001540183     0.224269404 -0.098386253 -0.026901628
     2.218960983  5.059556895 -0.005419223     0.000055541  0.197620545 -0.000805123
     2.032895657  0.067469090 16.700783501     0.000020701  0.000055052  0.059874688
  length of vectors
     4.458186254  5.524756391 16.824190511     0.246374345  0.197622193  0.059874717

VASP's OUTCAR for TiSi2, relaxed in r2SCAN+D3(BJ)
  FREE ENERGIE OF THE ION-ELECTRON SYSTEM (eV)
  ---------------------------------------------------
  free  energy   TOTEN  =       -70.23447643 eV
  energy  without entropy=      -70.22743438  energy(sigma->0) =      -70.23095541
 Edisp (eV)   -1.53894
  in kB      -7.89494    -9.62737    -4.66008     0.00000     0.00000     0.00000
  external pressure =       -7.39 kB  Pullay stress =        0.00 kB
 VOLUME and BASIS-vectors are now :
 -----------------------------------------------------------------------------
  energy-cutoff  :      600.00
  volume of cell :       83.13
      direct lattice vectors                 reciprocal lattice vectors
     3.508231862 -0.000000000  0.000000000     0.285043874  0.074774577 -0.000000000
     0.000000000  0.000000000  3.543622174     0.000000000  0.000000000  0.282197128
     1.754115931 -6.686764712  0.000000000    -0.000000000 -0.149549153  0.000000000
  length of vectors
     3.508231862  3.543622174  6.913012730     0.294688390  0.282197128  0.149549153

VASP's OUTCAR for TiSi2, relaxed in r2SCAN+D4
  FREE ENERGIE OF THE ION-ELECTRON SYSTEM (eV)
  ---------------------------------------------------
  free  energy   TOTEN  =       -69.54769013 eV
  energy  without entropy=      -69.54075642  energy(sigma->0) =      -69.54422327
  Edisp (eV):   -0.83952
  in kB      -8.04564    -9.04659    -4.75731     0.00000     0.00000     0.00000
  external pressure =       -7.28 kB  Pullay stress =        0.00 kB
 VOLUME and BASIS-vectors are now :
 -----------------------------------------------------------------------------
  energy-cutoff  :      600.00
  volume of cell :       84.03
      direct lattice vectors                 reciprocal lattice vectors
     3.518340008 -0.000000000  0.000000000     0.284224946  0.074381205 -0.000000000
     0.000000000  0.000000000  3.553052603     0.000000000  0.000000000  0.281448127
     1.759170004 -6.722128283  0.000000000    -0.000000000 -0.148762409  0.000000000
  length of vectors
     3.518340008  3.553052603  6.948502555     0.293796501  0.281448127  0.148762409

VASP's OUTCAR for TiSi2, relaxed in r2SCAN+rVV10
  FREE ENERGIE OF THE ION-ELECTRON SYSTEM (eV)
  ---------------------------------------------------
  free  energy   TOTEN  =       -68.04240271 eV
  energy  without entropy=      -68.03548341  energy(sigma->0) =      -68.03894306
  in kB      -7.74772    -9.12707    -6.26667     0.00000    -0.00000     0.00000
  external pressure =       -7.71 kB  Pullay stress =        0.00 kB
 VOLUME and BASIS-vectors are now :
 -----------------------------------------------------------------------------
  energy-cutoff  :      600.00
  volume of cell :       84.51
      direct lattice vectors                 reciprocal lattice vectors
     3.523216233 -0.000000000  0.000000000     0.283831571  0.074217951 -0.000000000
     0.000000000  0.000000000  3.560468698     0.000000000  0.000000000  0.280861899
     1.761608116 -6.736914620  0.000000000    -0.000000000 -0.148435902  0.000000000
  length of vectors
     3.523216233  3.560468698  6.963424570     0.293374616  0.280861899  0.148435902

VASP's OUTCAR for TiH2, relaxed in r2SCAN+D3(BJ)
  FREE ENERGIE OF THE ION-ELECTRON SYSTEM (eV)
  ---------------------------------------------------
  free  energy   TOTEN  =       -24.11804302 eV
  energy  without entropy=      -24.10871076  energy(sigma->0) =      -24.11337689
 Edisp (eV)   -0.40561
  in kB     -17.16524   -17.16524   -17.16524     0.00000     0.00000    -0.00000
  external pressure =      -17.17 kB  Pullay stress =        0.00 kB
 VOLUME and BASIS-vectors are now :
 -----------------------------------------------------------------------------
  energy-cutoff  :      600.00
  volume of cell :       20.92
      direct lattice vectors                 reciprocal lattice vectors
     0.000000000  2.186863216  2.186863216    -0.228637985  0.228637985  0.228637985
     2.186863216 -0.000000000  2.186863216     0.228637985 -0.228637985  0.228637985
     2.186863216  2.186863216 -0.000000000     0.228637985  0.228637985 -0.228637985
  length of vectors
     3.092691619  3.092691619  3.092691619     0.396012607  0.396012607  0.396012607

VASP's OUTCAR for TiH2, relaxed in r2SCAN+D4
  FREE ENERGIE OF THE ION-ELECTRON SYSTEM (eV)
  ---------------------------------------------------
  free  energy   TOTEN  =       -23.92725527 eV
  energy  without entropy=      -23.91782860  energy(sigma->0) =      -23.92254194
  Edisp (eV):   -0.21201
  in kB     -15.25293   -15.25293   -15.25293     0.00000     0.00000     0.00000
  external pressure =      -15.25 kB  Pullay stress =        0.00 kB
 VOLUME and BASIS-vectors are now :
 -----------------------------------------------------------------------------
  energy-cutoff  :      600.00
  volume of cell :       21.09
      direct lattice vectors                 reciprocal lattice vectors
     0.000000000  2.192988990  2.192988990    -0.227999321  0.227999321  0.227999321
     2.192988990 -0.000000000  2.192988990     0.227999321 -0.227999321  0.227999321
     2.192988990  2.192988990 -0.000000000     0.227999321  0.227999321 -0.227999321
  length of vectors
     3.101354772  3.101354772  3.101354772     0.394906407  0.394906407  0.394906407

VASP's OUTCAR for TiH2, relaxed in r2SCAN+rVV10
  FREE ENERGIE OF THE ION-ELECTRON SYSTEM (eV)
  ---------------------------------------------------
  free  energy   TOTEN  =       -23.42312005 eV
  energy  without entropy=      -23.41367766  energy(sigma->0) =      -23.41839886
  in kB     -16.11337   -16.11337   -16.11337    -0.00000     0.00000    -0.00000
  external pressure =      -16.11 kB  Pullay stress =        0.00 kB
 VOLUME and BASIS-vectors are now :
 -----------------------------------------------------------------------------
  energy-cutoff  :      600.00
  volume of cell :       21.20
      direct lattice vectors                 reciprocal lattice vectors
     0.000000000  2.196840000  2.196840000    -0.227599643  0.227599643  0.227599643
     2.196840000 -0.000000000  2.196840000     0.227599643 -0.227599643  0.227599643
     2.196840000  2.196840000 -0.000000000     0.227599643  0.227599643 -0.227599643
  length of vectors
     3.106800922  3.106800922  3.106800922     0.394214146  0.394214146  0.394214146

VASP's OUTCAR for ScH3, relaxed in r2SCAN+D3(BJ)
  FREE ENERGIE OF THE ION-ELECTRON SYSTEM (eV)
  ---------------------------------------------------
  free  energy   TOTEN  =      -161.76904423 eV
  energy  without entropy=     -161.76733858  energy(sigma->0) =     -161.76819140
 Edisp (eV)   -2.07671
  in kB      -8.26928    -8.26928   -12.33486    -0.00000     0.00000    -0.00000
  external pressure =       -9.62 kB  Pullay stress =        0.00 kB
 VOLUME and BASIS-vectors are now :
 -----------------------------------------------------------------------------
  energy-cutoff  :      600.00
  volume of cell :      174.00
      direct lattice vectors                 reciprocal lattice vectors
     5.754081442 -0.000000000  0.000000000     0.173789685  0.100337521 -0.000000000
    -2.877040721  4.983180704  0.000000000     0.000000000  0.200675043 -0.000000000
     0.000000000  0.000000000  6.068226039    -0.000000000 -0.000000000  0.164792807
  length of vectors
     5.754081442  5.754081442  6.068226039     0.200675043  0.200675043  0.164792807

VASP's OUTCAR for ScH3, relaxed in r2SCAN+D4
  FREE ENERGIE OF THE ION-ELECTRON SYSTEM (eV)
  ---------------------------------------------------
  free  energy   TOTEN  =      -161.50044371 eV
  energy  without entropy=     -161.49889984  energy(sigma->0) =     -161.49967177
  Edisp (eV):   -1.80211
  in kB      -8.49396    -8.49396   -12.20322    -0.00000     0.00000     0.00000
  external pressure =       -9.73 kB  Pullay stress =        0.00 kB
 VOLUME and BASIS-vectors are now :
 -----------------------------------------------------------------------------
  energy-cutoff  :      600.00
  volume of cell :      174.55
      direct lattice vectors                 reciprocal lattice vectors
     5.759095769 -0.000000000  0.000000000     0.173638370  0.100250159 -0.000000000
    -2.879547885  4.987523239  0.000000000     0.000000000  0.200500319 -0.000000000
     0.000000000  0.000000000  6.076993647    -0.000000000 -0.000000000  0.164555051
  length of vectors
     5.759095769  5.759095769  6.076993647     0.200500319  0.200500319  0.164555051

VASP's OUTCAR for ScH3, relaxed in r2SCAN+rVV10
  FREE ENERGIE OF THE ION-ELECTRON SYSTEM (eV)
  ---------------------------------------------------
  free  energy   TOTEN  =      -157.90951908 eV
  energy  without entropy=     -157.90793252  energy(sigma->0) =     -157.90872580
  in kB      -8.91685    -8.91685   -13.37608    -0.00000     0.00000     0.00000
  external pressure =      -10.40 kB  Pullay stress =        0.00 kB
 VOLUME and BASIS-vectors are now :
 -----------------------------------------------------------------------------
  energy-cutoff  :      600.00
  volume of cell :      176.32
      direct lattice vectors                 reciprocal lattice vectors
     5.777280362  0.000000000  0.000000000     0.173091825  0.099934612 -0.000000000
    -2.888640181  5.003271558  0.000000000     0.000000000  0.199869223  0.000000000
     0.000000000  0.000000000  6.100023780     0.000000000 -0.000000000  0.163933787
  length of vectors
     5.777280362  5.777280362  6.100023780     0.199869223  0.199869223  0.163933787

VASP's OUTCAR for H, relaxed in r2SCAN+D3(BJ)
  FREE ENERGIE OF THE ION-ELECTRON SYSTEM (eV)
  ---------------------------------------------------
  free  energy   TOTEN  =       -13.84297550 eV
  energy  without entropy=      -13.84297550  energy(sigma->0) =      -13.84297550
 Edisp (eV)   -0.03393
  in kB      -3.91213    -3.88956    -3.88339     0.00000     0.00000    -0.01149
  external pressure =       -3.90 kB  Pullay stress =        0.00 kB
 VOLUME and BASIS-vectors are now :
 -----------------------------------------------------------------------------
  energy-cutoff  :      600.00
  volume of cell :       53.39
      direct lattice vectors                 reciprocal lattice vectors
    -3.353501873  0.000000000  0.006115009    -0.298214129  0.000000000 -0.010080209
     0.113332400  0.000000000 -3.352839658    -0.000543892  0.000000000 -0.298273029
     0.000000000 -4.749036265  0.000000000     0.000000000 -0.210569038  0.000000000
  length of vectors
     3.353507449  3.354754537  4.749036265     0.298384446  0.298273525  0.210569038

VASP's OUTCAR for H, relaxed in r2SCAN+D4
  FREE ENERGIE OF THE ION-ELECTRON SYSTEM (eV)
  ---------------------------------------------------
  free  energy   TOTEN  =       -13.83898286 eV
  energy  without entropy=      -13.83898286  energy(sigma->0) =      -13.83898286
  Edisp (eV):   -0.03070
  in kB      -3.39246    -3.13467    -3.44301     0.00000     0.00000     0.27601
  external pressure =       -3.32 kB  Pullay stress =        0.00 kB
 VOLUME and BASIS-vectors are now :
 -----------------------------------------------------------------------------
  energy-cutoff  :      600.00
  volume of cell :       51.92
      direct lattice vectors                 reciprocal lattice vectors
    -3.325383560 -0.000000000  0.003873680    -0.300728809 -0.000000000 -0.009974453
     0.110192522  0.000000000 -3.322294041    -0.000350639 -0.000000000 -0.301008467
     0.000000000 -4.699768293  0.000000000     0.000000000 -0.212776447  0.000000000
  length of vectors
     3.325385816  3.324120950  4.699768293     0.300894178  0.301008672  0.212776447

VASP's OUTCAR for H, relaxed in r2SCAN+rVV10
  FREE ENERGIE OF THE ION-ELECTRON SYSTEM (eV)
  ---------------------------------------------------
  free  energy   TOTEN  =       -13.65719399 eV
  energy  without entropy=      -13.65719399  energy(sigma->0) =      -13.65719399
  in kB      -3.94905    -3.88138    -4.10145     0.13349     0.01040    -0.01017
  external pressure =       -3.98 kB  Pullay stress =        0.00 kB
 VOLUME and BASIS-vectors are now :
 -----------------------------------------------------------------------------
  energy-cutoff  :      600.00
  volume of cell :       47.44
      direct lattice vectors                 reciprocal lattice vectors
     3.227159229 -0.012953126 -0.003105032     0.309824828 -0.011152817 -0.000477898
     0.116129162  3.226092871 -0.000682395     0.001243896  0.309927682 -0.000090435
     0.007074250  0.001301006  4.555930462     0.000211343  0.000038820  0.219493792
  length of vectors
     3.227186718  3.228182409  4.555936140     0.310025866  0.309930191  0.219493897

VASP's OUTCAR for TiSi, relaxed in r2SCAN+D3(BJ)
  FREE ENERGIE OF THE ION-ELECTRON SYSTEM (eV)
  ---------------------------------------------------
  free  energy   TOTEN  =      -104.28415253 eV
  energy  without entropy=     -104.27328858  energy(sigma->0) =     -104.27872056
 Edisp (eV)   -2.14662
  in kB     -11.78947    -6.93535   -12.53777     0.00000     0.00000     0.00000
  external pressure =      -10.42 kB  Pullay stress =        0.00 kB
 VOLUME and BASIS-vectors are now :
 -----------------------------------------------------------------------------
  energy-cutoff  :      600.00
  volume of cell :      115.70
      direct lattice vectors                 reciprocal lattice vectors
     0.000000000  3.604441739  0.000000000     0.000000000  0.277435473  0.000000000
     0.000000000  0.000000000  4.967618775     0.000000000  0.000000000  0.201303692
     6.461824560  0.000000000  0.000000000     0.154755053  0.000000000  0.000000000
  length of vectors
     3.604441739  4.967618775  6.461824560     0.277435473  0.201303692  0.154755053

VASP's OUTCAR for TiSi, relaxed in r2SCAN+D4
  FREE ENERGIE OF THE ION-ELECTRON SYSTEM (eV)
  ---------------------------------------------------
  free  energy   TOTEN  =      -103.12488054 eV
  energy  without entropy=     -103.11387431  energy(sigma->0) =     -103.11937742
  Edisp (eV):   -0.97047
  in kB     -12.41889    -7.14663   -12.64385     0.00000     0.00000     0.00000
  external pressure =      -10.74 kB  Pullay stress =        0.00 kB
 VOLUME and BASIS-vectors are now :
 -----------------------------------------------------------------------------
  energy-cutoff  :      600.00
  volume of cell :      117.01
      direct lattice vectors                 reciprocal lattice vectors
     0.000000000  3.616095513  0.000000000     0.000000000  0.276541368  0.000000000
     0.000000000  0.000000000  4.983620764     0.000000000  0.000000000  0.200657323
     6.492864233  0.000000000  0.000000000     0.154015233  0.000000000  0.000000000
  length of vectors
     3.616095513  4.983620764  6.492864233     0.276541368  0.200657323  0.154015233

VASP's OUTCAR for TiSi, relaxed in r2SCAN+rVV10
  FREE ENERGIE OF THE ION-ELECTRON SYSTEM (eV)
  ---------------------------------------------------
  free  energy   TOTEN  =      -100.92744729 eV
  energy  without entropy=     -100.91642597  energy(sigma->0) =     -100.92193663
  in kB     -12.47226    -7.69149   -12.99513     0.00000    -0.00000     0.00000
  external pressure =      -11.05 kB  Pullay stress =        0.00 kB
 VOLUME and BASIS-vectors are now :
 -----------------------------------------------------------------------------
  energy-cutoff  :      600.00
  volume of cell :      117.34
      direct lattice vectors                 reciprocal lattice vectors
     0.000000000  3.619835757  0.000000000     0.000000000  0.276255628  0.000000000
     0.000000000  0.000000000  4.988853123     0.000000000  0.000000000  0.200446871
     6.497621594  0.000000000  0.000000000     0.153902468  0.000000000  0.000000000
  length of vectors
     3.619835757  4.988853123  6.497621594     0.276255628  0.200446871  0.153902468

VASP's OUTCAR for H2 gas, relaxed in r2SCAN+D3(BJ)
  FREE ENERGIE OF THE ION-ELECTRON SYSTEM (eV)
  ---------------------------------------------------
  free  energy   TOTEN  =        -6.90710176 eV
  energy  without entropy=       -6.90710176  energy(sigma->0) =       -6.90710176
 Edisp (eV)   -0.00060
  in kB      -0.06120    -0.06067    -0.05795     0.00000     0.00003     0.00007
  external pressure =       -0.06 kB  Pullay stress =        0.00 kB
 VOLUME and BASIS-vectors are now :
 -----------------------------------------------------------------------------
  energy-cutoff  :      600.00
  volume of cell :     1541.11
      direct lattice vectors                 reciprocal lattice vectors
    11.018440000  0.000000000  0.000000000     0.090756949 -0.000000000 -0.000000000
     0.000000000 11.334060000  0.000000000    -0.000000000  0.088229637 -0.000000000
     0.000000000  0.000000000 12.340380000     0.000000000 -0.000000000  0.081034782
  length of vectors
    11.018440000 11.334060000 12.340380000     0.090756949  0.088229637  0.081034782

VASP's OUTCAR for H2 gas, relaxed in r2SCAN+D4
  FREE ENERGIE OF THE ION-ELECTRON SYSTEM (eV)
  ---------------------------------------------------
  free  energy   TOTEN  =        -6.90701610 eV
  energy  without entropy=       -6.90701610  energy(sigma->0) =       -6.90701610
  Edisp (eV):   -0.00051
  in kB      -0.06120    -0.06067    -0.05812     0.00000     0.00004     0.00007
  external pressure =       -0.06 kB  Pullay stress =        0.00 kB
 VOLUME and BASIS-vectors are now :
 -----------------------------------------------------------------------------
  energy-cutoff  :      600.00
  volume of cell :     1541.11
      direct lattice vectors                 reciprocal lattice vectors
    11.018440000  0.000000000  0.000000000     0.090756949 -0.000000000 -0.000000000
     0.000000000 11.334060000  0.000000000    -0.000000000  0.088229637 -0.000000000
     0.000000000  0.000000000 12.340380000     0.000000000 -0.000000000  0.081034782
  length of vectors
    11.018440000 11.334060000 12.340380000     0.090756949  0.088229637  0.081034782

VASP's OUTCAR for H2 gas, relaxed in r2SCAN+rVV10
  FREE ENERGIE OF THE ION-ELECTRON SYSTEM (eV)
  ---------------------------------------------------
  free  energy   TOTEN  =        -6.81662067 eV
  energy  without entropy=       -6.81662067  energy(sigma->0) =       -6.81662067
  in kB      -0.06125    -0.06071    -0.05633    -0.00000    -0.00005     0.00012
  external pressure =       -0.06 kB  Pullay stress =        0.00 kB
 VOLUME and BASIS-vectors are now :
 -----------------------------------------------------------------------------
  energy-cutoff  :      600.00
  volume of cell :     1541.11
      direct lattice vectors                 reciprocal lattice vectors
    11.018440000  0.000000000 -0.000000000     0.090756949 -0.000000000 -0.000000000
     0.000000000 11.334060000  0.000000000    -0.000000000  0.088229637 -0.000000000
     0.000000000  0.000000000 12.340380000     0.000000000 -0.000000000  0.081034782
  length of vectors
    11.018440000 11.334060000 12.340380000     0.090756949  0.088229637  0.081034782

VASP's OUTCAR for ScH2, relaxed in r2SCAN+D3(BJ)
  FREE ENERGIE OF THE ION-ELECTRON SYSTEM (eV)
  ---------------------------------------------------
  free  energy   TOTEN  =       -23.30718194 eV
  energy  without entropy=      -23.30485162  energy(sigma->0) =      -23.30601678
 Edisp (eV)   -0.30200
  in kB     -10.08457   -10.08457   -10.08457    -0.00000    -0.00000     0.00000
  external pressure =      -10.08 kB  Pullay stress =        0.00 kB
 VOLUME and BASIS-vectors are now :
 -----------------------------------------------------------------------------
  energy-cutoff  :      600.00
  volume of cell :       26.50
      direct lattice vectors                 reciprocal lattice vectors
     0.000000000  2.366200694  2.366200694    -0.211309210  0.211309210  0.211309210
     2.366200694  0.000000000  2.366200694     0.211309210 -0.211309210  0.211309210
     2.366200694  2.366200694  0.000000000     0.211309210  0.211309210 -0.211309210
  length of vectors
     3.346313113  3.346313113  3.346313113     0.365998288  0.365998288  0.365998288

VASP's OUTCAR for ScH2, relaxed in r2SCAN+D4
  FREE ENERGIE OF THE ION-ELECTRON SYSTEM (eV)
  ---------------------------------------------------
  free  energy   TOTEN  =       -23.24931547 eV
  energy  without entropy=      -23.24697880  energy(sigma->0) =      -23.24814714
  Edisp (eV):   -0.24270
  in kB     -10.27587   -10.27587   -10.27587     0.00000    -0.00000     0.00000
  external pressure =      -10.28 kB  Pullay stress =        0.00 kB
 VOLUME and BASIS-vectors are now :
 -----------------------------------------------------------------------------
  energy-cutoff  :      600.00
  volume of cell :       26.61
      direct lattice vectors                 reciprocal lattice vectors
     0.000000000  2.369562272  2.369562272    -0.211009437  0.211009437  0.211009437
     2.369562272  0.000000000  2.369562272     0.211009437 -0.211009437  0.211009437
     2.369562272  2.369562272  0.000000000     0.211009437  0.211009437 -0.211009437
  length of vectors
     3.351067102  3.351067102  3.351067102     0.365479065  0.365479065  0.365479065

VASP's OUTCAR for ScH2, relaxed in r2SCAN+rVV10
  FREE ENERGIE OF THE ION-ELECTRON SYSTEM (eV)
  ---------------------------------------------------
  free  energy   TOTEN  =       -22.71914916 eV
  energy  without entropy=      -22.71680731  energy(sigma->0) =      -22.71797824
  in kB     -11.74495   -11.74495   -11.74495     0.00000     0.00000     0.00000
  external pressure =      -11.74 kB  Pullay stress =        0.00 kB
 VOLUME and BASIS-vectors are now :
 -----------------------------------------------------------------------------
  energy-cutoff  :      600.00
  volume of cell :       26.83
      direct lattice vectors                 reciprocal lattice vectors
    -0.000000000  2.376168022  2.376168022    -0.210422830  0.210422830  0.210422830
     2.376168022 -0.000000000  2.376168022     0.210422830 -0.210422830  0.210422830
     2.376168022  2.376168022 -0.000000000     0.210422830  0.210422830 -0.210422830
  length of vectors
     3.360409043  3.360409043  3.360409043     0.364463033  0.364463033  0.364463033

VASP's OUTCAR for Sc2Ti3Si4, relaxed in r2SCAN+D3(BJ)
  FREE ENERGIE OF THE ION-ELECTRON SYSTEM (eV)
  ---------------------------------------------------
  free  energy   TOTEN  =      -236.65224342 eV
  energy  without entropy=     -236.59165431  energy(sigma->0) =     -236.62194886
 Edisp (eV)   -4.37102
  in kB      -8.84443    -8.48251    -9.60868     0.00000     0.00000     0.32921
  external pressure =       -8.98 kB  Pullay stress =        0.00 kB
 VOLUME and BASIS-vectors are now :
 -----------------------------------------------------------------------------
  energy-cutoff  :      600.00
  volume of cell :      290.11
      direct lattice vectors                 reciprocal lattice vectors
     2.148865496  0.000000000 -6.253618568     0.000002936  0.000000000 -0.159906409
     0.000000000 -6.803161818  0.000000000     0.000000000 -0.146990477  0.000000000
    -6.818891418  0.000000000 -0.000125197    -0.146650479  0.000000000 -0.050391969
  length of vectors
     6.612516020  6.803161818  6.818891419     0.159906409  0.146990477  0.155066803

VASP's OUTCAR for Sc2Ti3Si4, relaxed in r2SCAN+D4
  FREE ENERGIE OF THE ION-ELECTRON SYSTEM (eV)
  ---------------------------------------------------
  free  energy   TOTEN  =      -234.44150868 eV
  energy  without entropy=     -234.37931941  energy(sigma->0) =     -234.41041405
  Edisp (eV):   -2.12882
  in kB      -9.49312    -8.48379    -9.94524     0.00000     0.00000     0.54854
  external pressure =       -9.31 kB  Pullay stress =        0.00 kB
 VOLUME and BASIS-vectors are now :
 -----------------------------------------------------------------------------
  energy-cutoff  :      600.00
  volume of cell :      293.13
      direct lattice vectors                 reciprocal lattice vectors
     2.154652859  0.000000000 -6.275276176     0.000047138  0.000000000 -0.159339351
     0.000000000 -6.825673770  0.000000000     0.000000000 -0.146505683  0.000000000
    -6.842780558  0.000000000 -0.002024341    -0.146124580  0.000000000 -0.050172731
  length of vectors
     6.634879051  6.825673770  6.842780857     0.159339358  0.146505683  0.154498206

VASP's OUTCAR for Sc2Ti3Si4, relaxed in r2SCAN+rVV10
  FREE ENERGIE OF THE ION-ELECTRON SYSTEM (eV)
  ---------------------------------------------------
  free  energy   TOTEN  =      -229.31627796 eV
  energy  without entropy=     -229.25398412  energy(sigma->0) =     -229.28513104
  in kB      -9.91629    -8.73952   -10.16290     0.00000     0.00000     0.74620
  external pressure =       -9.61 kB  Pullay stress =        0.00 kB
 VOLUME and BASIS-vectors are now :
 -----------------------------------------------------------------------------
  energy-cutoff  :      600.00
  volume of cell :      293.97
      direct lattice vectors                 reciprocal lattice vectors
     2.158041706  0.000000000 -6.281524843    -0.000022828 -0.000000000 -0.159204857
     0.000000000 -6.831833624  0.000000000     0.000000000 -0.146373588  0.000000000
    -6.850501861 -0.000000000  0.000982260    -0.145981898 -0.000000000 -0.050152635
  length of vectors
     6.641889668  6.831833624  6.850501931     0.159204858  0.146373588  0.154356734

VASP's OUTCAR for Ti5Si4, relaxed in r2SCAN+D3(BJ)
  FREE ENERGIE OF THE ION-ELECTRON SYSTEM (eV)
  ---------------------------------------------------
  free  energy   TOTEN  =      -483.02497550 eV
  energy  without entropy=     -482.91346560  energy(sigma->0) =     -482.96922055
 Edisp (eV)   -9.71136
  in kB     -10.31885   -10.31885   -11.66687     0.00000     0.00000     0.00000
  external pressure =      -10.77 kB  Pullay stress =        0.00 kB
 VOLUME and BASIS-vectors are now :
 -----------------------------------------------------------------------------
  energy-cutoff  :      600.00
  volume of cell :      532.77
      direct lattice vectors                 reciprocal lattice vectors
     6.641579749  0.000000000  0.000000000     0.150566588  0.000000000  0.000000000
     0.000000000  6.641579749  0.000000000     0.000000000  0.150566588  0.000000000
     0.000000000  0.000000000 12.078004764     0.000000000  0.000000000  0.082795132
  length of vectors
     6.641579749  6.641579749 12.078004764     0.150566588  0.150566588  0.082795132

VASP's OUTCAR for Ti5Si4, relaxed in r2SCAN+D4
  FREE ENERGIE OF THE ION-ELECTRON SYSTEM (eV)
  ---------------------------------------------------
  free  energy   TOTEN  =      -477.51101101 eV
  energy  without entropy=     -477.39827763  energy(sigma->0) =     -477.45464432
  Edisp (eV):   -4.11453
  in kB     -11.05375   -11.05375   -12.14502     0.00000     0.00000    -0.00000
  external pressure =      -11.42 kB  Pullay stress =        0.00 kB
 VOLUME and BASIS-vectors are now :
 -----------------------------------------------------------------------------
  energy-cutoff  :      600.00
  volume of cell :      539.17
      direct lattice vectors                 reciprocal lattice vectors
     6.668091320  0.000000000  0.000000000     0.149967952  0.000000000  0.000000000
     0.000000000  6.668091320  0.000000000     0.000000000  0.149967952  0.000000000
     0.000000000  0.000000000 12.126097348     0.000000000  0.000000000  0.082466763
  length of vectors
     6.668091320  6.668091320 12.126097348     0.149967952  0.149967952  0.082466763

VASP's OUTCAR for Ti5Si4, relaxed in r2SCAN+rVV10
  FREE ENERGIE OF THE ION-ELECTRON SYSTEM (eV)
  ---------------------------------------------------
  free  energy   TOTEN  =      -467.38745367 eV
  energy  without entropy=     -467.27461374  energy(sigma->0) =     -467.33103370
  in kB     -10.97593   -10.97593   -11.83629     0.00000     0.00000     0.00000
  external pressure =      -11.26 kB  Pullay stress =        0.00 kB
 VOLUME and BASIS-vectors are now :
 -----------------------------------------------------------------------------
  energy-cutoff  :      600.00
  volume of cell :      540.25
      direct lattice vectors                 reciprocal lattice vectors
     6.673044667  0.000000000  0.000000000     0.149856632  0.000000000  0.000000000
     0.000000000  6.673044667  0.000000000     0.000000000  0.149856632  0.000000000
     0.000000000  0.000000000 12.132360737     0.000000000  0.000000000  0.082424189
  length of vectors
     6.673044667  6.673044667 12.132360737     0.149856632  0.149856632  0.082424189

VASP's OUTCAR for Ti5Si3H, relaxed in r2SCAN+D3(BJ)
  FREE ENERGIE OF THE ION-ELECTRON SYSTEM (eV)
  ---------------------------------------------------
  free  energy   TOTEN  =      -230.00215351 eV
  energy  without entropy=     -229.92815485  energy(sigma->0) =     -229.96515418
 Edisp (eV)   -4.53894
  in kB     -12.62924   -12.62924   -14.74246     0.00000    -0.00000     0.00000
  external pressure =      -13.33 kB  Pullay stress =        0.00 kB
 VOLUME and BASIS-vectors are now :
 -----------------------------------------------------------------------------
  energy-cutoff  :      600.00
  volume of cell :      243.22
      direct lattice vectors                 reciprocal lattice vectors
    -6.463262360 -0.000000000 -0.000000000    -0.154720626  0.000000000 -0.085875195
    -0.000000000  6.463262360  0.000000000     0.000000000  0.154720626 -0.085875195
     3.231631180 -3.231631180 -5.822403055     0.000000000  0.000000000 -0.171750391
  length of vectors
     6.463262360  6.463262360  7.401841494     0.176954857  0.176954857  0.171750391

VASP's OUTCAR for Ti5Si3H, relaxed in r2SCAN+D4
  FREE ENERGIE OF THE ION-ELECTRON SYSTEM (eV)
  ---------------------------------------------------
  free  energy   TOTEN  =      -227.36893356 eV
  energy  without entropy=     -227.29333475  energy(sigma->0) =     -227.33113416
  Edisp (eV):   -1.87103
  in kB     -12.39177   -12.39177   -14.41120     0.00000    -0.00000     0.00000
  external pressure =      -13.06 kB  Pullay stress =        0.00 kB
 VOLUME and BASIS-vectors are now :
 -----------------------------------------------------------------------------
  energy-cutoff  :      600.00
  volume of cell :      246.07
      direct lattice vectors                 reciprocal lattice vectors
    -6.484870789 -0.000000000 -0.000000000    -0.154205077  0.000000000 -0.085451914
    -0.000000000  6.484870789  0.000000000     0.000000000  0.154205077 -0.085451914
     3.242435394 -3.242435394 -5.851243999     0.000000000  0.000000000 -0.170903828
  length of vectors
     6.484870789  6.484870789  7.433964683     0.176298711  0.176298711  0.170903828

VASP's OUTCAR for Ti5Si3H, relaxed in r2SCAN+rVV10
  FREE ENERGIE OF THE ION-ELECTRON SYSTEM (eV)
  ---------------------------------------------------
  free  energy   TOTEN  =      -222.56110185 eV
  energy  without entropy=     -222.48559418  energy(sigma->0) =     -222.52334801
  in kB     -12.30664   -12.30664   -14.73079     0.00000     0.00000     0.00000
  external pressure =      -13.11 kB  Pullay stress =        0.00 kB
 VOLUME and BASIS-vectors are now :
 -----------------------------------------------------------------------------
  energy-cutoff  :      600.00
  volume of cell :      246.54
      direct lattice vectors                 reciprocal lattice vectors
     0.000000000 -6.488456062  0.000000000     0.000000000 -0.154119869  0.085380532
    -6.488456062 -0.000000000  0.000000000    -0.154119869 -0.000000000 -0.085380532
     3.244228031 -3.244228031 -5.856135908    -0.000000000 -0.000000000 -0.170761064
  length of vectors
     6.488456062  6.488456062  7.439378926     0.176189584  0.176189584  0.170761064

VASP's OUTCAR for Ti5Si3, relaxed in r2SCAN+D3(BJ)
  FREE ENERGIE OF THE ION-ELECTRON SYSTEM (eV)
  ---------------------------------------------------
  free  energy   TOTEN  =      -221.59474191 eV
  energy  without entropy=     -221.54985078  energy(sigma->0) =     -221.57229635
 Edisp (eV)   -4.39648
  in kB     -13.15641   -13.15641   -10.50947     0.00000    -0.00000    -0.00000
  external pressure =      -12.27 kB  Pullay stress =        0.00 kB
 VOLUME and BASIS-vectors are now :
 -----------------------------------------------------------------------------
  energy-cutoff  :      600.00
  volume of cell :      240.62
      direct lattice vectors                 reciprocal lattice vectors
     0.000000000  0.000000000  5.069308538     0.000000000  0.000000000  0.197265562
     7.403352895  0.000000000  0.000000000     0.135073934  0.077984972  0.000000000
    -3.701676447  6.411491680  0.000000000    -0.000000000  0.155969944  0.000000000
  length of vectors
     5.069308538  7.403352895  7.403352895     0.197265562  0.155969944  0.155969944

VASP's OUTCAR for Ti5Si3, relaxed in r2SCAN+D4
  FREE ENERGIE OF THE ION-ELECTRON SYSTEM (eV)
  ---------------------------------------------------
  free  energy   TOTEN  =      -218.94122066 eV
  energy  without entropy=     -218.89604852  energy(sigma->0) =     -218.91863459
  Edisp (eV):   -1.70297
  in kB     -14.19004   -14.19004   -11.53111    -0.00000     0.00000    -0.00000
  external pressure =      -13.30 kB  Pullay stress =        0.00 kB
 VOLUME and BASIS-vectors are now :
 -----------------------------------------------------------------------------
  energy-cutoff  :      600.00
  volume of cell :      243.79
      direct lattice vectors                 reciprocal lattice vectors
     0.000000000  0.000000000  5.096188974     0.000000000 -0.000000000  0.196225063
     7.432262878  0.000000000  0.000000000     0.134548524  0.077681627 -0.000000000
    -3.716131439  6.436528460  0.000000000    -0.000000000  0.155363253  0.000000000
  length of vectors
     5.096188974  7.432262878  7.432262878     0.196225063  0.155363253  0.155363253

VASP's OUTCAR for Ti5Si3, relaxed in r2SCAN+rVV10
  FREE ENERGIE OF THE ION-ELECTRON SYSTEM (eV)
  ---------------------------------------------------
  free  energy   TOTEN  =      -214.30820226 eV
  energy  without entropy=     -214.26282034  energy(sigma->0) =     -214.28551130
  in kB     -13.75227   -13.75227   -13.72729    -0.00000     0.00000     0.00000
  external pressure =      -13.74 kB  Pullay stress =        0.00 kB
 VOLUME and BASIS-vectors are now :
 -----------------------------------------------------------------------------
  energy-cutoff  :      600.00
  volume of cell :      244.20
      direct lattice vectors                 reciprocal lattice vectors
     0.000000000  0.000000000  5.101847764     0.000000000 -0.000000000  0.196007417
     7.434371221  0.000000000  0.000000000     0.134510367  0.077659596 -0.000000000
    -3.717185611  6.438354339  0.000000000    -0.000000000  0.155319193  0.000000000
  length of vectors
     5.101847764  7.434371221  7.434371221     0.196007417  0.155319193  0.155319193
